# Phonons of SnO2 in DFT: CoSn4S2N2O12

Calculated with VASP (r²SCAN+rVV10) and phonopy.

## The displacements

| Run | Atom | Displacement (Å) | Energy above the undisplaced cell (meV) | Restoring force over displacement (eV/Å²) | Electronic steps |
| --- | --- | --- | --- | --- | --- |
| 1 | O 1 | 0.0000 0.0190 0.0064 | 4.86 | 14.825 | 12 |
| 2 | O 1 | 0.0179 0.0089 0.0000 | 3.09 | 6.459 | 16 |
| 3 | O 1 | −0.0089 0.0000 −0.0179 | 5.09 | 16.446 | 17 |
| 4 | O 27 | 0.0000 0.0190 0.0064 | 4.82 | 14.758 | 18 |
| 5 | O 27 | 0.0179 0.0089 0.0000 | 6.42 | 22.466 | 5 |
| 6 | O 27 | −0.0089 0.0000 −0.0179 | 4.93 | 15.660 | 19 |
| 7 | Sn 53 | 0.0000 0.0190 0.0064 | 6.53 | 23.667 | 5 |
| 8 | Sn 53 | 0.0179 0.0089 0.0000 | 5.89 | 20.468 | 20 |
| 9 | Sn 53 | −0.0089 0.0000 −0.0179 | 8.04 | 31.216 | 12 |
| 10 | Sn 66 | 0.0000 0.0190 0.0064 | 6.54 | 23.692 | 11 |
| 11 | Sn 66 | 0.0179 0.0089 0.0000 | 6.73 | 24.725 | 11 |
| 12 | Sn 66 | −0.0089 0.0000 −0.0179 | 8.08 | 31.316 | 5 |
| 13 | O 1 | 0.0000 −0.0190 −0.0064 | 4.69 | 14.806 | 11 |
| 14 | O 1 | −0.0179 −0.0089 0.0000 | 3.12 | 6.449 | 18 |
| 15 | O 1 | 0.0089 0.0000 0.0179 | 4.93 | 15.643 | 12 |
| 16 | O 27 | 0.0000 −0.0190 −0.0064 | 4.68 | 14.798 | 20 |
| 17 | O 27 | −0.0179 −0.0089 0.0000 | 6.30 | 23.098 | 40 |
| 18 | O 27 | 0.0089 0.0000 0.0179 | 5.11 | 16.452 | 11 |
| 19 | Sn 53 | 0.0000 −0.0190 −0.0064 | 6.53 | 23.720 | 21 |
| 20 | Sn 53 | −0.0179 −0.0089 0.0000 | 5.85 | 20.480 | 17 |
| 21 | Sn 53 | 0.0089 0.0000 0.0179 | 8.05 | 31.278 | 28 |
| 22 | Sn 66 | 0.0000 −0.0190 −0.0064 | 6.54 | 23.698 | 5 |
| 23 | Sn 66 | −0.0179 −0.0089 0.0000 | 6.76 | 24.719 | 16 |
| 24 | Sn 66 | 0.0089 0.0000 0.0179 | 8.06 | 31.322 | 12 |

## The run that the report quotes

```
DAV:   6    -0.108341445591E+04    0.81545E-03   -0.33301E-03 11952   0.592E-01    0.427E-01
DAV:   7    -0.108341444466E+04    0.11252E-04   -0.65546E-04 10992   0.515E-01    0.398E-02
DAV:   8    -0.108341443574E+04    0.89168E-05   -0.33333E-04 12184   0.263E-01    0.349E-02
DAV:   9    -0.108341445529E+04   -0.19549E-04   -0.66669E-05  8968   0.808E-02    0.263E-02
DAV:  10    -0.108341446271E+04   -0.74174E-05   -0.11283E-05  6704   0.834E-02    0.127E-02
DAV:  11    -0.108341446651E+04   -0.37989E-05   -0.63664E-06  5440   0.301E-02    0.865E-03
DAV:  12    -0.108341446722E+04   -0.71444E-06   -0.24042E-06  4880   0.244E-02
   1 F= -.10834145E+04 E0= -.10834145E+04  d E =-.197797E-19
```

```
  FREE ENERGIE OF THE ION-ELECTRON SYSTEM (eV)
  ---------------------------------------------------
  free  energy   TOTEN  =     -1083.41446722 eV

  energy  without entropy=    -1083.41446722  energy(sigma->0) =    -1083.41446722
 POSITION                                       TOTAL-FORCE (eV/Angst)
 -----------------------------------------------------------------------------------
     -1.45173      1.45173     -8.00141         0.067190     -0.058749      0.121471
     -1.45173      1.45173     -4.80084         0.000589     -0.002534     -0.016375
      8.04278      6.19899     -1.60028        -0.004102     -0.004836     -0.001157
      3.29552      6.19899     -8.00141        -0.000464     -0.001909      0.005979
      3.29552     10.94625     -4.80084         0.002054     -0.004586     -0.000386
      3.29552     10.94625     -1.60028         0.004242     -0.005311     -0.009701
      3.29552     10.94625      1.60028        -0.002164      0.011857      0.078495
     -1.45173      6.19899     -4.80084         0.003096     -0.003938     -0.003542
     -1.45173      6.19899     -1.60028         0.001739      0.000047     -0.002083
      8.04278     10.94625      1.60028         0.002692     -0.004655      0.003457
     -1.45173      6.19899     -8.00141         0.007215     -0.011763      0.002057
      3.29552      6.19899     -4.80084         0.005312     -0.001786     -0.003462
      3.29552      6.19899     -1.60028         0.008704     -0.006586      0.004767
     -3.29552      3.29552     -8.00141        -0.012749      0.022947      0.081882
      6.19899      8.04278     -4.80084        -0.002937      0.002374     -0.009787
      6.19899      8.04278     -1.60028        -0.005439      0.003891     -0.000767
      6.19899      8.04278      1.60028        -0.004849      0.003586      0.003836
      1.45173      3.29552     -8.00141        -0.011943      0.003904     -0.000504
      1.45173      3.29552     -4.80084        -0.007012      0.005907     -0.016553
      1.45173      3.29552     -1.60028         0.051567     -0.040328      0.106511
     -3.29552      8.04278     -4.80084         0.001543      0.001394      0.004485
      6.19899     12.79004     -1.60028        -0.003012      0.006663     -0.004288
      6.19899     12.79004      1.60028        -0.007159      0.006809      0.005209
      1.45173      8.04278      1.60028         0.000126     -0.003420      0.001771
      1.45173      8.04278     -4.80084        -0.005073      0.007576     -0.002870
      1.45173      8.04278     -1.60028        -0.004710      0.004119     -0.004310
      3.82536      3.82536     -0.00000         0.036056      0.027302      0.034508
     -0.92189      3.82536     -6.40113        -0.015581     -0.018488     -0.015705
     -0.92189      3.82536     -3.20056        -0.015234     -0.004433     -0.013492
      8.57262      8.57262     -0.00000        -0.009959     -0.000921      0.016906
      3.82536     13.31988     -6.40113        -0.011774     -0.011666      0.000649
      3.82536      3.82536     -6.40113        -0.000903     -0.000888     -0.002348
      3.82536      3.82536     -3.20056         0.011939      0.007797     -0.006068
     -0.92189      8.57262     -6.40113        -0.002196      0.000982      0.016433
     -0.92189      8.57262     -3.20056        -0.003711      0.008294     -0.010942
     -0.92189      8.57262     -0.00000        -0.008608     -0.007255     -0.002745
      3.82536      8.57262      0.00000        -0.004411     -0.010946     -0.004018
      3.82536      8.57262     -6.40113         0.003162     -0.002813     -0.004402
      3.82536      8.57262     -3.20056        -0.003864     -0.003731     -0.003628
      0.92189      0.92189     -0.00000         0.043384      0.034497      0.035862
      5.66915      5.66915     -6.40113         0.019386      0.015855     -0.005836
      5.66915      5.66915     -3.20056         0.006568      0.006620     -0.002352
      5.66915      5.66915     -0.00000        -0.004104     -0.004214      0.001291
      0.92189     10.41641     -6.40113        -0.002296      0.006939      0.017273
      0.92189     10.41641     -3.20056        -0.008191      0.003640     -0.013221
      0.92189     10.41641     -0.00000        -0.007704     -0.009963     -0.015169
     -3.82536      5.66915     -6.40113         0.004063     -0.003390     -0.004120
      5.66915     10.41641     -3.20056         0.003648      0.003599     -0.003278
      5.66915     10.41641     -0.00000         0.011335      0.005360     -0.004186
      0.92189      5.66915     -0.00000         0.005642      0.008082      0.016641
      0.92189      5.66915     -6.40113        -0.000032      0.000316     -0.002814
      0.92189      5.66915     -3.20056         0.004156      0.015387     -0.010734
      0.00000      4.74726      1.60028        -0.025446      0.022082     -0.017377
      4.74726      9.49451     -4.80084        -0.000283      0.002108      0.008586
      4.74726      9.49451     -1.60028        -0.004219      0.002942      0.009054
      4.74726      9.49451      1.60028        -0.024655      0.023826     -0.019320
      0.00000      4.74726     -8.00141         0.023055      0.026936      0.010119
     -0.00000      4.74726     -4.80084         0.013381     -0.001011      0.020072
     -0.00000      4.74726     -1.60028         0.042701     -0.047385     -0.001197
      4.74726      4.74726     -8.00141        -0.006694      0.000020     -0.026336
      4.74726      4.74726     -4.80084        -0.007047     -0.008841      0.011461
      4.74726      4.74726     -1.60028        -0.003876     -0.001681     -0.024241
      0.00000      9.49451      1.60028         0.025448      0.027917      0.009645
      0.00000      9.49451     -4.80084         0.043866     -0.046745     -0.000588
      0.00000      9.49451     -1.60028         0.010213     -0.000298      0.023919
      2.38249      2.37363      0.01793        -0.200801     -0.022007     -0.599537
     -2.37363      2.37363     -6.40113        -0.020157      0.011690      0.113348
      7.12089      7.12089     -3.20056         0.005208      0.003374      0.012779
      7.12089      7.12089      0.00000         0.012462      0.006097     -0.005944
      2.37363     11.86814     -6.40113         0.011506      0.004517     -0.006215
      2.37363     11.86814     -3.20056         0.008529      0.002630      0.012298
      2.37363      2.37363     -3.20056        -0.020862      0.010070      0.111378
     -2.37363      7.12089     -6.40113        -0.005473      0.005096     -0.001788
     -2.37363      7.12089     -3.20056        -0.001995     -0.008433      0.004209
      7.12089     11.86814      0.00000        -0.001212     -0.005066     -0.002221
      2.37363      7.12089     -0.00000        -0.003150      0.006493     -0.003681
      2.37363      7.12089     -6.40113        -0.001972     -0.003162     -0.001030
      2.37363      7.12089     -3.20056        -0.003751     -0.007803      0.003965
 -----------------------------------------------------------------------------------
    total drift:                               -0.000412      0.000535     -0.001608
```

## Frequencies at the wave vectors that the supercell holds, in THz

(−0.231, −0.308, −0.385): 2.92 3.91 5.10 5.66 6.64 7.07 7.21 7.54 9.23 9.76 15.08 15.39 15.77 16.48 17.97 18.68 22.06 22.44

(−0.308, −0.077, 0.154): 3.15 3.46 5.84 5.99 6.51 7.29 7.70 7.87 8.35 9.84 15.92 16.04 16.24 17.24 18.09 20.03 20.35 22.31

(−0.077, 0.231, −0.462): 3.24 3.68 4.06 4.47 5.92 6.01 7.46 7.67 10.41 10.57 14.15 14.25 15.67 15.95 18.27 18.35 22.70 22.86

(0.462, −0.385, −0.231): 3.48 3.73 5.06 5.66 7.25 7.47 7.77 8.10 9.35 9.74 14.74 15.62 16.87 16.92 18.22 18.99 21.52 21.69

(0.385, −0.154, 0.308): 3.48 4.11 4.84 5.78 6.88 7.47 7.91 8.66 8.94 9.33 14.96 15.88 16.58 16.81 18.39 19.50 21.18 21.91

(−0.154, 0.462, 0.077): 3.81 4.15 4.87 5.03 6.13 6.38 7.07 7.21 9.83 10.06 14.65 14.68 15.56 15.81 18.61 18.80 22.52 22.64

Further known sources of error: the phonons' missing dipole–dipole term.
